# Phonons of S1 in DFT: Na5SbO

Calculated with VASP (r²SCAN+rVV10) and phonopy.

## The displacements

| Run | Atom | Displacement (Å) | Energy above the undisplaced cell (meV) | Restoring force over displacement (eV/Å²) | Electronic steps |
| --- | --- | --- | --- | --- | --- |
| 1 | O 1 | −0.0137 −0.0146 0.0000 | 1.16 | 5.917 | 14 |
| 2 | O 1 | 0.0000 0.0000 −0.0200 | 1.21 | 6.397 | 14 |
| 3 | Na 9 | −0.0137 −0.0146 0.0000 | 0.54 | 3.305 | 15 |
| 4 | Na 9 | −0.0137 0.0146 0.0000 | 1.00 | 3.654 | 13 |
| 5 | Na 9 | 0.0000 0.0000 −0.0200 | 0.69 | 3.072 | 14 |
| 6 | Na 17 | −0.0137 −0.0146 0.0000 | 0.24 | 1.313 | 10 |
| 7 | Na 17 | −0.0137 0.0146 0.0000 | 0.78 | 3.174 | 17 |
| 8 | Na 17 | 0.0000 0.0000 −0.0200 | 0.95 | 3.461 | 13 |
| 9 | Na 27 | −0.0137 −0.0146 0.0000 | 0.66 | 1.730 | 15 |
| 10 | Na 27 | 0.0000 0.0000 −0.0200 | 0.07 | 1.591 | 14 |
| 11 | Sb 49 | −0.0137 −0.0146 0.0000 | 0.84 | 3.427 | 16 |
| 12 | Sb 49 | 0.0000 0.0000 −0.0200 | 0.16 | 3.629 | 10 |
| 13 | O 1 | 0.0137 0.0146 0.0000 | 1.39 | 5.919 | 14 |
| 14 | O 1 | 0.0000 0.0000 0.0200 | 1.44 | 6.308 | 14 |
| 15 | Na 9 | 0.0137 0.0146 0.0000 | 0.94 | 3.014 | 15 |
| 16 | Na 9 | 0.0137 −0.0146 0.0000 | 0.77 | 3.431 | 15 |
| 17 | Na 9 | 0.0000 0.0000 0.0200 | 0.64 | 3.190 | 16 |
| 18 | Na 17 | 0.0137 0.0146 0.0000 | 0.62 | 1.957 | 14 |
| 19 | Na 17 | 0.0137 −0.0146 0.0000 | 0.65 | 3.833 | 13 |
| 20 | Na 17 | 0.0000 0.0000 0.0200 | 0.40 | 2.899 | 16 |
| 21 | Na 27 | 0.0137 0.0146 0.0000 | 0.55 | 3.020 | 15 |
| 22 | Na 27 | 0.0000 0.0000 0.0200 | 0.54 | 1.804 | 15 |
| 23 | Sb 49 | 0.0137 0.0146 0.0000 | 0.71 | 3.416 | 14 |
| 24 | Sb 49 | 0.0000 0.0000 0.0200 | 1.40 | 3.699 | 13 |

## The run that the report quotes

```
DAV:   8    -0.431426983014E+03   -0.46477E-04   -0.84716E-05  2805   0.809E-02    0.113E-02
DAV:   9    -0.431426978373E+03    0.46408E-05   -0.80521E-05  2175   0.355E-02    0.197E-02
DAV:  10    -0.431426981527E+03   -0.31545E-05   -0.14617E-05  1875   0.287E-02    0.648E-03
DAV:  11    -0.431426984612E+03   -0.30849E-05   -0.14116E-05  1950   0.149E-02    0.341E-03
DAV:  12    -0.431426968314E+03    0.16298E-04   -0.62843E-07  1125   0.134E-02    0.146E-03
DAV:  13    -0.431426971632E+03   -0.33177E-05   -0.51345E-07  1125   0.987E-03    0.420E-04
DAV:  14    -0.431426972504E+03   -0.87197E-06   -0.47889E-07  1125   0.108E-02
   1 F= -.43142697E+03 E0= -.43142697E+03  d E =-.114932E-11
```

```
  FREE ENERGIE OF THE ION-ELECTRON SYSTEM (eV)
  ---------------------------------------------------
  free  energy   TOTEN  =      -431.42697250 eV

  energy  without entropy=     -431.42697250  energy(sigma->0) =     -431.42697250
 POSITION                                       TOTAL-FORCE (eV/Angst)
 -----------------------------------------------------------------------------------
     -4.47263     -4.73510     -5.10010        -0.023136      0.000000      0.120272
     -4.47263      1.57837     -5.08010        -0.006508     -0.000000     -0.004163
     -4.40960     -1.57837    -13.02694         0.006600      0.000854     -0.010587
    -10.33109     -1.57836    -13.02694         0.006600     -0.000854     -0.010587
     -7.37034      4.73510    -10.81358         0.006482     -0.000239      0.005917
     -7.37034     -1.57837    -10.81358         0.006482      0.000239      0.005917
     -7.43337      1.57837     -2.86674        -0.014580     -0.000000      0.006279
     -1.51189      1.57837     -2.86674         0.000995     -0.000000      0.006302
     -5.82302     -3.32551     -3.88122         0.001838     -0.012524     -0.014428
     -5.82302      2.98795     -3.88122        -0.005783     -0.004506      0.001465
     -8.78376      2.98795     -4.06562        -0.008291     -0.006241     -0.017079
     -2.86228      2.98795     -4.06562        -0.006386     -0.004473     -0.006305
     -6.01996      3.32551    -12.01246         0.005982      0.005309     -0.002670
     -6.01996     -2.98795    -12.01246         0.006812      0.004324     -0.002017
     -3.05921     -2.98795    -11.82806         0.005083      0.004405      0.005508
     -8.98070     -2.98795    -11.82806         0.005999      0.005373      0.005028
     -4.79992     -0.04317    -14.66457         0.000812     -0.005664      0.010731
    -10.72141     -0.04317    -14.66457         0.000906     -0.005524      0.010771
     -7.76067      3.19990     -9.17594        -0.000110      0.005335     -0.009047
     -7.76067     -3.11356     -9.17594         0.001714      0.005439     -0.009302
     -7.04305      0.04317     -1.22911        -0.001093      0.005689     -0.008849
     -1.12157      0.04317     -1.22911        -0.001166      0.005548     -0.008287
     -4.08231     -3.19990     -6.71773         0.003128      0.010302     -0.017023
     -4.08231      3.11356     -6.71773        -0.000841     -0.004838      0.009402
    -10.00380      0.04317     -6.71773         0.003128     -0.010302     -0.017023
     -4.08231      0.04317     -6.71773        -0.000841      0.004838      0.009402
     -9.43438      1.57836     -1.48625         0.013922      0.000000     -0.000629
     -3.51289      1.57837     -1.48625         0.011270     -0.000000     -0.009336
     -5.36934     -1.57836     -9.43309        -0.010827     -0.001042     -0.009172
     -5.36934      4.73509     -9.43309        -0.010827      0.001042     -0.009172
     -4.79992     -3.11356    -14.66457         0.000906      0.005524      0.010771
     -4.79992      3.19990    -14.66457         0.000812      0.005664      0.010731
     -1.83918     -0.04317     -9.17594         0.001714     -0.005439     -0.009302
     -7.76067     -0.04317     -9.17594        -0.000110     -0.005335     -0.009047
     -2.40859     -1.57837    -14.40743        -0.010919     -0.000126      0.010790
     -8.33008     -1.57837    -14.40743        -0.010919      0.000126      0.010790
     -6.47364      1.57836     -6.46059         0.008949     -0.000000      0.008942
     -6.47364     -4.73510     -6.46059         0.011488     -0.000000     -0.000304
     -7.04305      3.11356     -1.22911        -0.001093     -0.005689     -0.008849
     -7.04305     -3.19990     -1.22911        -0.001166     -0.005548     -0.008287
     -5.82302     -6.14468     -3.88122         0.001838      0.012524     -0.014428
     -5.82302      0.16878     -3.88122        -0.005783      0.004506      0.001465
     -8.78376      0.16878     -4.06562        -0.008291      0.006241     -0.017079
     -2.86228      0.16878     -4.06562        -0.006386      0.004473     -0.006305
     -6.01996      6.14468    -12.01246         0.006812     -0.004324     -0.002017
     -6.01996     -0.16878    -12.01246         0.005982     -0.005309     -0.002670
     -3.05921     -0.16878    -11.82806         0.005999     -0.005373      0.005028
     -8.98070     -0.16878    -11.82806         0.005083     -0.004405      0.005508
     -4.64934     -4.73510     -9.52133         0.002150     -0.000000     -0.040229
     -4.64934      1.57837     -9.52133         0.002607      0.000000     -0.031255
     -7.61008      1.57837    -14.31919         0.003333     -0.000000      0.027003
     -1.68859      1.57837    -14.31919         0.001533     -0.000000      0.026745
     -7.19364      4.73510     -6.37235        -0.003119     -0.000769      0.033253
     -7.19364     -1.57837     -6.37235        -0.003119      0.000769      0.033253
     -4.23289     -1.57837     -1.57449        -0.002834     -0.003608     -0.032914
    -10.15438     -1.57836     -1.57449        -0.002834      0.003608     -0.032914
 -----------------------------------------------------------------------------------
    total drift:                                0.000006      0.000000     -0.002315
```

## Frequencies at the wave vectors that the supercell holds, in THz

(0.500, 0.500, 0.000): 1.75 1.75 1.75 1.75 2.13 2.13 2.13 2.13 2.38 2.38 2.38 2.38 2.63 2.63 2.63 2.63 3.22 3.22 3.22 3.22 3.44 3.44 3.44 3.44 3.85 3.85 3.85 3.85 3.95 3.95 3.95 3.95 4.04 4.04 4.04 4.04 4.40 4.40 4.40 4.40 4.93 4.93 4.93 4.93 5.35 5.35 5.35 5.35 5.85 5.85 5.85 5.85 6.11 6.11 6.11 6.11 6.58 6.58 6.58 6.58 6.86 6.86 6.86 6.86 7.08 7.08 7.08 7.08 7.63 7.63 7.63 7.63 9.36 9.36 9.36 9.36 10.75 10.75 10.75 10.75 11.15 11.15 11.15 11.15

Further known sources of error: the phonons' missing dipole–dipole term.
